# Powder patterns and thermal motion: Na15TaVSbO15, polymorph S5

DFT here is VASP in r²SCAN+rVV10.

The nominal charges in Na15TaVSbO15 are Na +1, Ta +5, V +5, Sb +5 and O -2.

Conventional cell of polymorph S5 at 300 K, from DFT's static cell and the learned potential's expansion by zero-point and thermal motion together
| Space group | a (Å) | b | c | α (°) | β | γ |
| --- | --- | --- | --- | --- | --- | --- |
| Cm | 16.640 | 9.884 | 5.718 | 90.0 | 106.6 | 90.0 |

Its highest X-ray peaks from 2θ = 3.1° to 70°, simulated for a wavelength of 1.5406 Å and lines 0.12° wide, each given by the reflection that adds the most at its top, and how far the learned potential's own cell would shift that
| h k l | d (Å) | 2θ (°) | Peak's height (highest = 100) | Shift in 2θ (°) |
| --- | --- | --- | --- | --- |
| 2 0 −1 | 5.272 | 16.80 | 64 | −0.06 |
| 0 2 0 | 4.942 | 17.93 | 55 | −0.08 |
| 3 1 0 | 4.682 | 18.94 | 89 | −0.09 |
| 1 1 1 | 4.304 | 20.62 | 77 | −0.12 |
| 1 3 1 | 2.713 | 32.99 | 50 | −0.17 |
| 5 3 −1 | 2.288 | 39.35 | 100 | −0.16 |

Mean square displacements in S5 at 300 K, in the learned potential (Å²)
| O | Na | V | Sb | Ta |
| --- | --- | --- | --- | --- |
| 0.0217 | 0.0126 | 0.0125 | 0.0047 | 0.0060 |

Limits and warnings
Texture, absorption, anomalous scattering and diffuse scattering are left out.
With the force constants interpolated between the supercell's own wave vectors, S5 has imaginary modes down to 0.53i THz, which are left out of any sum that meets them. At q = (0, 0, −1/2) in the conventional cell's reciprocal axes, interpolation gives 0.53i THz, and a supercell that holds that wave vector gives 0.35i THz. So the structure may distort when cold, and values that hang on the lowest modes are unsure.
In S5 56% of the rms force at 600 K isn't harmonic, so its values at that temperature and above are rough.
For O in S5 41% of the rms force isn't harmonic at 300 K, so that element's motion is rough from there.
No separate long-range electric term is added to the phonons, so the splitting of longitudinal from transverse optical modes is missing at Γ and rough near it.
